# Powder patterns and thermal motion: MnSn4HN3, polymorph F3

DFT here is VASP in r²SCAN+rVV10.

The nominal charges in MnSn4HN3 are Mn +2, Sn +2, H -1 and N -3.

Conventional cell of ordering F3-4 at 300 K, from DFT's static cell and the learned potential's expansion by zero-point and thermal motion together
Polymorph F3 is an ensemble of orderings. Patterns were simulated for ordering F3-4 (P1, 54 atoms) and ordering F3-12 (P1, 54 atoms), which stand for 73% and 27% of its weight at 300 K, each for itself and for any uncalculated orderings that are assigned to it. The drawn pattern is their sum with those weights. Each is a periodic ordering, so disorder within a crystal isn't included. The tables here are for ordering F3-4 alone.
| Space group | a (Å) | b | c | α (°) | β | γ |
| --- | --- | --- | --- | --- | --- | --- |
| P1 | 6.791 | 8.798 | 17.052 | 100.0 | 95.7 | 101.7 |

Its highest X-ray peaks from 2θ = 3.1° to 70°, simulated for a wavelength of 1.5406 Å and lines 0.12° wide, each given by the reflection that adds the most at its top, and how far the learned potential's own cell would shift that
| h k l | d (Å) | 2θ (°) | Peak's height (highest = 100) | Shift in 2θ (°) |
| --- | --- | --- | --- | --- |
| 0 0 1 | 16.630 | 5.31 | 75 | 0.03 |
| 0 0 5 | 3.326 | 26.78 | 100 | 0.18 |
| −2 2 1 | 2.883 | 30.99 | 73 | 0.30 |
| 0 3 −2 | 2.843 | 31.44 | 90 | −0.01 |
| 0 0 6 | 2.772 | 32.27 | 97 | 0.21 |
| 2 1 1 | 2.733 | 32.74 | 77 | −0.05 |

Mean square displacements in ordering F3-4 at 300 K, in the learned potential (Å²)
| H | N | Mn | Sn |
| --- | --- | --- | --- |
| 0.0303 | 0.0098 | 0.0100 | 0.0157 |

Limits and warnings
Texture, absorption, anomalous scattering and diffuse scattering are left out.
Each ordering is periodic, so lines that come only from its order would be weaker, broader or absent in a disordered sample.
The neutron pattern is the nuclei's alone, with no magnetic lines.
With the force constants interpolated between the supercell's own wave vectors, ordering F3-4 has imaginary modes down to 0.54i THz, which are left out of any sum that meets them. At q = (0, 1/2, 0) in the conventional cell's reciprocal axes, interpolation gives 0.54i THz, and a supercell that holds that wave vector gives 0.52i THz. So the structure may distort when cold, and values that hang on the lowest modes are unsure.
With the force constants interpolated between the supercell's own wave vectors, ordering F3-12 has imaginary modes down to 0.36i THz, which are left out of any sum that meets them. At q = (−1/21, −3/7, −8/21) in the conventional cell's reciprocal axes, interpolation gives 0.36i THz, and a supercell that holds that wave vector gives 0.34i THz. So the structure may distort when cold, and values that hang on the lowest modes are unsure.
In ordering F3-4 41% of the rms force at 100 K isn't harmonic, so its values at that temperature and above are rough.
In ordering F3-12 40% of the rms force at 100 K isn't harmonic, so its values at that temperature and above are rough.
No separate long-range electric term is added to the phonons, so the splitting of longitudinal from transverse optical modes is missing at Γ and rough near it.
Ordinary hydrogen gives neutrons a large incoherent background, and the deuteride's strengths would differ.
Fluorescence from Mn would raise the background at this wavelength (copper Kα₁).


DFT did not finish relaxing ordering F3-4, so its peaks' angles, and their shifts in the learned potential's cell, are for a cell
  that isn't at DFT's minimum.